# Phonons of S21 in DFT: K5Mn5Se3Br9

Calculated with VASP (r²SCAN+rVV10) and phonopy.

## The displacements

| Run | Atom | Displacement (Å) | Energy above the undisplaced cell (meV) | Restoring force over displacement (eV/Å²) | Electronic steps |
| --- | --- | --- | --- | --- | --- |
| 1 | K 1 | 0.0200 −0.0000 0.0000 | 0.37 | 1.860 | 24 |
| 2 | K 1 | 0.0034 0.0197 0.0000 | 0.29 | 1.145 | 24 |
| 3 | K 1 | 0.0001 0.0044 0.0195 | 0.52 | 1.830 | 24 |
| 4 | K 3 | 0.0200 −0.0000 0.0000 | 0.36 | 2.052 | 24 |
| 5 | K 3 | 0.0034 0.0197 0.0000 | 0.51 | 1.935 | 26 |
| 6 | K 3 | 0.0001 0.0044 0.0195 | 0.31 | 1.664 | 24 |
| 7 | K 5 | 0.0200 −0.0000 0.0000 | 0.53 | 2.698 | 24 |
| 8 | K 5 | 0.0034 0.0197 0.0000 | 0.41 | 2.198 | 26 |
| 9 | K 5 | 0.0001 0.0044 0.0195 | 0.43 | 2.109 | 24 |
| 10 | K 7 | 0.0200 −0.0000 0.0000 | 0.46 | 2.351 | 24 |
| 11 | K 7 | 0.0034 0.0197 0.0000 | 0.13 | 0.993 | 24 |
| 12 | K 7 | 0.0001 0.0044 0.0195 | 0.35 | 2.319 | 24 |
| 13 | K 9 | 0.0200 −0.0000 0.0000 | 0.38 | 1.785 | 24 |
| 14 | K 9 | 0.0034 0.0197 0.0000 | 0.29 | 1.325 | 24 |
| 15 | K 9 | 0.0001 0.0044 0.0195 | 0.45 | 2.054 | 26 |
| 16 | Mn 11 | 0.0200 −0.0000 0.0000 | 1.22 | 6.028 | 24 |
| 17 | Mn 11 | 0.0034 0.0197 0.0000 | 0.94 | 6.030 | 24 |
| 18 | Mn 11 | 0.0001 0.0044 0.0195 | 0.89 | 6.226 | 27 |
| 19 | Mn 13 | 0.0200 −0.0000 0.0000 | 0.62 | 3.384 | 24 |
| 20 | Mn 13 | 0.0034 0.0197 0.0000 | 0.98 | 4.531 | 26 |
| 21 | Mn 13 | 0.0001 0.0044 0.0195 | 1.00 | 4.502 | 26 |
| 22 | Mn 15 | 0.0200 −0.0000 0.0000 | 1.16 | 5.251 | 26 |
| 23 | Mn 15 | 0.0034 0.0197 0.0000 | 1.26 | 6.766 | 26 |
| 24 | Mn 15 | 0.0001 0.0044 0.0195 | 1.55 | 6.484 | 24 |
| 25 | Mn 17 | 0.0200 −0.0000 0.0000 | 1.14 | 6.374 | 24 |
| 26 | Mn 17 | 0.0034 0.0197 0.0000 | 1.34 | 6.672 | 24 |
| 27 | Mn 17 | 0.0001 0.0044 0.0195 | 1.28 | 5.759 | 24 |
| 28 | Mn 19 | 0.0200 −0.0000 0.0000 | 1.12 | 6.269 | 27 |
| 29 | Mn 19 | 0.0034 0.0197 0.0000 | 1.09 | 5.192 | 26 |
| 30 | Mn 19 | 0.0001 0.0044 0.0195 | 1.37 | 7.331 | 24 |
| 31 | Se 21 | 0.0200 −0.0000 0.0000 | 1.64 | 6.641 | 24 |
| 32 | Se 21 | 0.0034 0.0197 0.0000 | 0.83 | 3.819 | 24 |
| 33 | Se 21 | 0.0001 0.0044 0.0195 | 1.64 | 7.369 | 24 |
| 34 | Se 23 | 0.0200 −0.0000 0.0000 | 1.52 | 7.720 | 24 |
| 35 | Se 23 | 0.0034 0.0197 0.0000 | 0.69 | 4.217 | 24 |
| 36 | Se 23 | 0.0001 0.0044 0.0195 | 1.13 | 5.345 | 24 |
| 37 | Se 25 | 0.0200 −0.0000 0.0000 | 1.42 | 7.161 | 24 |
| 38 | Se 25 | 0.0034 0.0197 0.0000 | 1.61 | 7.370 | 24 |
| 39 | Se 25 | 0.0001 0.0044 0.0195 | 1.03 | 4.272 | 24 |
| 40 | Br 27 | 0.0200 −0.0000 0.0000 | 0.28 | 1.485 | 24 |
| 41 | Br 27 | 0.0034 0.0197 0.0000 | 0.71 | 3.442 | 24 |
| 42 | Br 27 | 0.0001 0.0044 0.0195 | 1.19 | 5.634 | 24 |
| 43 | Br 29 | 0.0200 −0.0000 0.0000 | 1.06 | 5.286 | 24 |
| 44 | Br 29 | 0.0034 0.0197 0.0000 | 0.47 | 1.711 | 24 |
| 45 | Br 29 | 0.0001 0.0044 0.0195 | 0.35 | 2.897 | 24 |
| 46 | Br 31 | 0.0200 −0.0000 0.0000 | 0.18 | 0.861 | 24 |
| 47 | Br 31 | 0.0034 0.0197 0.0000 | 0.41 | 1.786 | 24 |
| 48 | Br 31 | 0.0001 0.0044 0.0195 | 1.20 | 5.835 | 30 |
| 49 | Br 33 | 0.0200 −0.0000 0.0000 | 0.76 | 3.372 | 24 |
| 50 | Br 33 | 0.0034 0.0197 0.0000 | 0.59 | 3.370 | 24 |
| 51 | Br 33 | 0.0001 0.0044 0.0195 | 0.53 | 3.121 | 27 |
| 52 | Br 35 | 0.0200 −0.0000 0.0000 | 0.43 | 2.170 | 24 |
| 53 | Br 35 | 0.0034 0.0197 0.0000 | 0.45 | 2.832 | 24 |
| 54 | Br 35 | 0.0001 0.0044 0.0195 | 0.89 | 4.284 | 24 |
| 55 | Br 37 | 0.0200 −0.0000 0.0000 | 0.45 | 2.333 | 24 |
| 56 | Br 37 | 0.0034 0.0197 0.0000 | 1.11 | 4.956 | 26 |
| 57 | Br 37 | 0.0001 0.0044 0.0195 | 0.54 | 2.943 | 24 |
| 58 | Br 39 | 0.0200 −0.0000 0.0000 | 0.37 | 2.046 | 24 |
| 59 | Br 39 | 0.0034 0.0197 0.0000 | 1.12 | 5.459 | 24 |
| 60 | Br 39 | 0.0001 0.0044 0.0195 | 0.55 | 3.035 | 24 |
| 61 | Br 41 | 0.0200 −0.0000 0.0000 | 0.35 | 1.678 | 26 |
| 62 | Br 41 | 0.0034 0.0197 0.0000 | 0.98 | 5.145 | 24 |
| 63 | Br 41 | 0.0001 0.0044 0.0195 | 0.44 | 2.024 | 24 |
| 64 | Br 43 | 0.0200 −0.0000 0.0000 | 0.52 | 2.654 | 24 |
| 65 | Br 43 | 0.0034 0.0197 0.0000 | 0.59 | 2.646 | 24 |
| 66 | Br 43 | 0.0001 0.0044 0.0195 | 0.51 | 3.327 | 24 |
| 67 | K 1 | −0.0200 0.0000 −0.0000 | 0.38 | 1.855 | 24 |
| 68 | K 1 | −0.0034 −0.0197 −0.0000 | 0.18 | 1.185 | 26 |
| 69 | K 1 | −0.0001 −0.0044 −0.0195 | 0.21 | 1.794 | 26 |
| 70 | K 3 | −0.0200 0.0000 −0.0000 | 0.46 | 2.040 | 24 |
| 71 | K 3 | −0.0034 −0.0197 −0.0000 | 0.26 | 1.883 | 24 |
| 72 | K 3 | −0.0001 −0.0044 −0.0195 | 0.37 | 1.689 | 24 |
| 73 | K 5 | −0.0200 0.0000 −0.0000 | 0.56 | 2.700 | 24 |
| 74 | K 5 | −0.0034 −0.0197 −0.0000 | 0.46 | 2.136 | 24 |
| 75 | K 5 | −0.0001 −0.0044 −0.0195 | 0.44 | 2.181 | 24 |
| 76 | K 7 | −0.0200 0.0000 −0.0000 | 0.48 | 2.339 | 27 |
| 77 | K 7 | −0.0034 −0.0197 −0.0000 | 0.28 | 0.977 | 24 |
| 78 | K 7 | −0.0001 −0.0044 −0.0195 | 0.57 | 2.257 | 24 |
| 79 | K 9 | −0.0200 0.0000 −0.0000 | 0.34 | 1.783 | 24 |
| 80 | K 9 | −0.0034 −0.0197 −0.0000 | 0.24 | 1.309 | 26 |
| 81 | K 9 | −0.0001 −0.0044 −0.0195 | 0.37 | 2.034 | 24 |
| 82 | Mn 11 | −0.0200 0.0000 −0.0000 | 1.21 | 5.871 | 24 |
| 83 | Mn 11 | −0.0034 −0.0197 −0.0000 | 1.32 | 5.667 | 24 |
| 84 | Mn 11 | −0.0001 −0.0044 −0.0195 | 1.52 | 6.137 | 24 |
| 85 | Mn 13 | −0.0200 0.0000 −0.0000 | 0.76 | 3.567 | 24 |
| 86 | Mn 13 | −0.0034 −0.0197 −0.0000 | 0.89 | 4.682 | 24 |
| 87 | Mn 13 | −0.0001 −0.0044 −0.0195 | 0.76 | 4.006 | 26 |
| 88 | Mn 15 | −0.0200 0.0000 −0.0000 | 0.99 | 5.551 | 24 |
| 89 | Mn 15 | −0.0034 −0.0197 −0.0000 | 1.49 | 6.840 | 26 |
| 90 | Mn 15 | −0.0001 −0.0044 −0.0195 | 1.01 | 6.530 | 26 |
| 91 | Mn 17 | −0.0200 0.0000 −0.0000 | 1.34 | 6.352 | 27 |
| 92 | Mn 17 | −0.0034 −0.0197 −0.0000 | 1.17 | 6.047 | 26 |
| 93 | Mn 17 | −0.0001 −0.0044 −0.0195 | 0.92 | 5.412 | 24 |
| 94 | Mn 19 | −0.0200 0.0000 −0.0000 | 1.25 | 5.674 | 24 |
| 95 | Mn 19 | −0.0034 −0.0197 −0.0000 | 1.19 | 5.802 | 24 |
| 96 | Mn 19 | −0.0001 −0.0044 −0.0195 | 1.68 | 7.936 | 24 |
| 97 | Se 21 | −0.0200 0.0000 −0.0000 | 1.02 | 6.593 | 26 |
| 98 | Se 21 | −0.0034 −0.0197 −0.0000 | 0.72 | 3.871 | 24 |
| 99 | Se 21 | −0.0001 −0.0044 −0.0195 | 1.35 | 7.535 | 30 |
| 100 | Se 23 | −0.0200 0.0000 −0.0000 | 1.58 | 7.707 | 24 |
| 101 | Se 23 | −0.0034 −0.0197 −0.0000 | 1.03 | 4.301 | 24 |
| 102 | Se 23 | −0.0001 −0.0044 −0.0195 | 1.03 | 5.412 | 24 |
| 103 | Se 25 | −0.0200 0.0000 −0.0000 | 1.46 | 7.158 | 24 |
| 104 | Se 25 | −0.0034 −0.0197 −0.0000 | 1.28 | 7.045 | 24 |
| 105 | Se 25 | −0.0001 −0.0044 −0.0195 | 0.70 | 4.338 | 24 |
| 106 | Br 27 | −0.0200 0.0000 −0.0000 | 0.32 | 1.504 | 24 |
| 107 | Br 27 | −0.0034 −0.0197 −0.0000 | 0.68 | 3.486 | 24 |
| 108 | Br 27 | −0.0001 −0.0044 −0.0195 | 1.18 | 6.077 | 30 |
| 109 | Br 29 | −0.0200 0.0000 −0.0000 | 1.07 | 5.288 | 24 |
| 110 | Br 29 | −0.0034 −0.0197 −0.0000 | 0.22 | 1.700 | 24 |
| 111 | Br 29 | −0.0001 −0.0044 −0.0195 | 0.81 | 2.845 | 24 |
| 112 | Br 31 | −0.0200 0.0000 −0.0000 | 0.17 | 0.873 | 24 |
| 113 | Br 31 | −0.0034 −0.0197 −0.0000 | 0.34 | 1.920 | 24 |
| 114 | Br 31 | −0.0001 −0.0044 −0.0195 | 1.07 | 5.417 | 26 |
| 115 | Br 33 | −0.0200 0.0000 −0.0000 | 0.58 | 3.330 | 24 |
| 116 | Br 33 | −0.0034 −0.0197 −0.0000 | 0.77 | 3.351 | 24 |
| 117 | Br 33 | −0.0001 −0.0044 −0.0195 | 0.71 | 3.129 | 24 |
| 118 | Br 35 | −0.0200 0.0000 −0.0000 | 0.45 | 2.168 | 24 |
| 119 | Br 35 | −0.0034 −0.0197 −0.0000 | 0.67 | 2.759 | 24 |
| 120 | Br 35 | −0.0001 −0.0044 −0.0195 | 0.87 | 4.430 | 24 |
| 121 | Br 37 | −0.0200 0.0000 −0.0000 | 0.49 | 2.331 | 26 |
| 122 | Br 37 | −0.0034 −0.0197 −0.0000 | 0.96 | 5.334 | 24 |
| 123 | Br 37 | −0.0001 −0.0044 −0.0195 | 0.66 | 3.000 | 24 |
| 124 | Br 39 | −0.0200 0.0000 −0.0000 | 0.47 | 2.068 | 24 |
| 125 | Br 39 | −0.0034 −0.0197 −0.0000 | 1.16 | 5.818 | 24 |
| 126 | Br 39 | −0.0001 −0.0044 −0.0195 | 0.64 | 2.938 | 27 |
| 127 | Br 41 | −0.0200 0.0000 −0.0000 | 0.33 | 1.665 | 24 |
| 128 | Br 41 | −0.0034 −0.0197 −0.0000 | 1.00 | 4.663 | 24 |
| 129 | Br 41 | −0.0001 −0.0044 −0.0195 | 0.38 | 2.056 | 24 |
| 130 | Br 43 | −0.0200 0.0000 −0.0000 | 0.54 | 2.629 | 24 |
| 131 | Br 43 | −0.0034 −0.0197 −0.0000 | 0.48 | 2.654 | 24 |
| 132 | Br 43 | −0.0001 −0.0044 −0.0195 | 0.83 | 3.348 | 24 |

## The run that the report quotes

```
DAV:  18    -0.625075617112E+03    0.29247E-03   -0.61427E-04  8040   0.211E-01    0.494E-02
DAV:  19    -0.625074986536E+03    0.63058E-03   -0.42108E-04  7544   0.287E-01    0.430E-02
DAV:  20    -0.625074867727E+03    0.11881E-03   -0.83673E-04  7736   0.316E-01    0.279E-02
DAV:  21    -0.625074963699E+03   -0.95972E-04   -0.74218E-04  7656   0.121E-01    0.241E-02
DAV:  22    -0.625074949589E+03    0.14110E-04   -0.53249E-05  7080   0.528E-02    0.162E-02
DAV:  23    -0.625074931696E+03    0.17892E-04   -0.38190E-05  7240   0.475E-02    0.112E-02
DAV:  24    -0.625074931211E+03    0.48526E-06   -0.11197E-05  5632   0.286E-02
   1 F= -.62507493E+03 E0= -.62507493E+03  d E =-.691249E-12  mag=    50.0006
```

```
  FREE ENERGIE OF THE ION-ELECTRON SYSTEM (eV)
  ---------------------------------------------------
  free  energy   TOTEN  =      -625.07493121 eV

  energy  without entropy=     -625.07493121  energy(sigma->0) =     -625.07493121
 POSITION                                       TOTAL-FORCE (eV/Angst)
 -----------------------------------------------------------------------------------
      3.66511      8.32061     10.47719         0.005274     -0.006498     -0.009831
      7.87700      8.31748     10.48191         0.004476     -0.000344     -0.002861
      3.68759      4.16774      3.54681         0.002298     -0.006048      0.002326
      7.89949      4.16461      3.55153         0.002259     -0.006681      0.003030
      3.57357      1.01377      0.34497        -0.000272      0.001900     -0.001129
      7.78547      1.01064      0.34970         0.001764      0.001526     -0.000247
      3.78185      3.24426     11.26992        -0.000950      0.003555      0.005982
      7.99374      3.24112     11.27465         0.002777      0.003630      0.005518
      3.62814      8.84016      5.36146        -0.000902     -0.001751     -0.002894
      7.84004      8.83703      5.36618        -0.000929     -0.001800     -0.002755
      1.96576      7.36145      1.67568         0.004640      0.010939      0.013499
      6.17766      7.35832      1.68040        -0.004000      0.010438      0.014097
      1.38639      8.12058     14.48195         0.014477     -0.000468     -0.006264
      5.59829      8.11745     14.48667         0.001995     -0.002062     -0.003350
      1.67383      4.45261      8.18812        -0.005561      0.005435     -0.013025
      5.88572      4.44947      8.19284        -0.005452      0.006092     -0.013264
      3.69120     10.83426     13.66691         0.054919      0.019226      0.020803
      7.90310     10.83113     13.67164         0.051792     -0.025915     -0.032776
      5.61166     11.32841      7.74079         0.005135      0.000185      0.004979
      9.82356     11.32528      7.74552         0.006415      0.000366      0.005044
      4.08076      6.44025      0.52161        -0.010995     -0.000162     -0.001702
      8.29266      6.43712      0.52633        -0.012415     -0.000739     -0.017070
      1.60732      9.93146     12.56469        -0.152607      0.004780     -0.001775
      5.79921      9.92834     12.56940         0.024513      0.009666     -0.006411
      1.74797      2.05037      8.89262         0.001237     -0.005769     -0.005286
      5.95987      2.04724      8.89735         0.001445     -0.006578     -0.003982
      1.60834      5.69581     10.34902         0.000592      0.000449      0.001701
      5.82024      5.69267     10.35375         0.001267      0.000281      0.001991
      3.77542      5.17124      6.91219         0.000448     -0.005155      0.009317
      7.98732      5.16811      6.91692         0.000096     -0.005185      0.009317
      3.88729      1.38973      5.23365        -0.000283      0.000214     -0.004839
      8.09919      1.38660      5.23837        -0.000423      0.000249     -0.004770
      3.57732      6.78142     13.50132        -0.002708     -0.003707      0.004672
      7.78922      6.77829     13.50604        -0.003399      0.007942      0.000343
      1.58376      6.57176      4.07322        -0.000643      0.003100     -0.000408
      5.79565      6.56863      4.07794         0.000650      0.003097      0.000160
      1.64388      3.23301     13.67169         0.002516      0.003478      0.006548
      5.85577      3.22988     13.67642         0.003309     -0.006915      0.003561
      3.03626      9.56466      2.25788         0.002569      0.001277      0.001591
      7.24816      9.56153      2.26261         0.003393      0.000784      0.001061
      1.50971      8.78926      7.94541        -0.000762     -0.002090     -0.001171
      5.72161      8.78612      7.95014         0.000019     -0.002113     -0.001301
      1.56846      3.28264      1.25326         0.000449     -0.003933      0.010749
      5.78035      3.27951      1.25798         0.001574     -0.004695      0.010825
 -----------------------------------------------------------------------------------
    total drift:                                0.004653     -0.001663      0.001814
```

## Frequencies at the wave vectors that the supercell holds, in THz

(0.500, 0.000, 0.000): 1.22 1.24 1.31 1.36 1.43 1.49 1.50 1.51 1.65 1.67 1.76 1.77 1.84 1.93 1.97 1.99 2.00 2.09 2.16 2.24 2.32 2.35 2.41 2.45 2.51 2.59 2.64 2.70 2.78 2.81 2.85 2.93 3.01 3.04 3.23 3.34 3.54 3.68 3.74 3.80 3.94 3.98 4.03 4.06 4.22 4.32 4.47 4.54 4.64 4.89 5.02 5.05 5.19 5.28 5.39 5.79 6.00 6.10 6.18 6.23 6.35 6.42 6.75 6.84 6.93 6.99
